# A pull to the peak of the stress for S40: Na2Li2TiSiF12

Its self-consistent runs. A gap that is reported also takes in k-points off these meshes
| Program | Functional | Cutoff (eV) | Cell | Å³/atom | k-points | Energy (eV) | Band edges on its mesh (eV) | Pressure (GPa) | Largest force (eV/Å) |
| --- | --- | --- | --- | --- | --- | --- | --- | --- | --- |
| Our DFT code | r2scan+rvv10 | 500 | Na4Li4Ti2Si2F24 | 10.835 | 15 | −32537.01841 | 0.7195 5.9858 | −0.026 | 0.0022 |
| Our DFT code | r2scan+rvv10 | 500 | Na4Li4Ti2Si2F24 | 10.943 | 15 | −32537.01268 | 0.6378 5.8922 | −0.502 | 0.0009 |
| Our DFT code | r2scan+rvv10 | 500 | Na4Li4Ti2Si2F24 | 10.943 | 15 | −32537.01322 | 0.6294 5.8874 | −0.537 | 0.0007 |
| Our DFT code | r2scan+rvv10 | 500 | Na4Li4Ti2Si2F24 | 10.834 | 15 | −32537.01160 | 0.7205 5.9766 | −0.011 | 0.0018 |
| Our DFT code | r2scan+rvv10 | 500 | Na4Li4Ti2Si2F24 | 10.876 | 15 | −32537.01960 | 0.6861 5.9472 | −0.223 | 0.0013 |
| Our DFT code | r2scan+rvv10 | 500 | Na4Li4Ti2Si2F24 | 10.875 | 15 | −32537.01960 | 0.6870 5.9490 | −0.215 | 0.0013 |
| Our DFT code | r2scan+rvv10 | 500 | Na4Li4Ti2Si2F24 | 11.134 | 15 | −32536.90239 | 0.4869 5.7057 | −1.174 | 0.0013 |
| Our DFT code | r2scan+rvv10 | 500 | Na4Li4Ti2Si2F24 | 11.051 | 15 | −32536.90708 | 0.5507 5.7751 | −0.834 | 0.0008 |
| Our DFT code | r2scan+rvv10 | 500 | Na4Li4Ti2Si2F24 | 11.042 | 15 | −32536.90732 | 0.5582 5.7831 | −0.789 | 0.0010 |
| Our DFT code | r2scan+rvv10 | 500 | Na4Li4Ti2Si2F24 | 11.253 | 15 | −32536.61053 | 0.4143 5.5874 | −1.135 | 0.0017 |
| Our DFT code | r2scan+rvv10 | 500 | Na4Li4Ti2Si2F24 | 11.280 | 15 | −32536.61301 | 0.3984 5.5672 | −1.193 | 0.0007 |
| Our DFT code | r2scan+rvv10 | 500 | Na4Li4Ti2Si2F24 | 11.506 | 15 | −32536.28121 | 0.2686 5.3453 | −0.984 | 0.0074 |
| Our DFT code | r2scan+rvv10 | 500 | Na4Li4Ti2Si2F24 | 11.554 | 15 | −32536.29044 | 0.2433 5.3103 | −1.037 | 0.0102 |
| Our DFT code | r2scan+rvv10 | 500 | Na4Li4Ti2Si2F24 | 11.556 | 15 | −32536.29058 | 0.2429 5.3094 | −1.031 | 0.0094 |
| Our DFT code | r2scan+rvv10 | 500 | Na4Li4Ti2Si2F24 | 11.163 | 15 | −32536.77463 | 0.4740 5.6736 | −1.063 | 0.0010 |
| Our DFT code | r2scan+rvv10 | 500 | Na4Li4Ti2Si2F24 | 11.420 | 15 | −32536.44355 | 0.3232 5.4316 | −1.153 | 0.0026 |
| Our DFT code | r2scan+rvv10 | 500 | Na4Li4Ti2Si2F24 | 11.420 | 15 | −32536.44362 | 0.3220 5.4313 | −1.161 | 0.0083 |
| Our DFT code | r2scan+rvv10 | 500 | Na4Li4Ti2Si2F24 | 11.222 | 15 | −32536.69630 | 0.4345 5.6207 | −1.153 | 0.0087 |
| Our DFT code | r2scan+rvv10 | 500 | Na4Li4Ti2Si2F24 | 11.350 | 15 | −32536.52757 | 0.3580 5.5011 | −1.214 | 0.0030 |
